# A search for the first reaction for F2-1: ZrTa2In3F23

Its self-consistent runs, the preliminary ones and those for corrections included. Energies and band edges depend on the cutoff and k-points, and different programs and functionals share no zero
| Program | Functional | Cutoff (eV) | Cell | Å³/atom | k-points | Energy (eV) | Pressure (GPa) | Largest force (eV/Å) |
| --- | --- | --- | --- | --- | --- | --- | --- | --- |
| VASP | r2scan+rvv10 (spin) | 500 | In2F6 | 14.579 | 10 | −83.92895 |  | 0.0015 |
| VASP | r2scan+rvv10 | 600 | In2F6 | 13.988 | 6 | −83.92768 | −0.012 | 0.0068 |
| VASP | r2scan+rvv10 | 600 | In2F6 | 13.988 | 28 | −83.92786 | −0.014 | 0.0053 |
| VASP | r2scan+rvv10 (spin) | 500 | Ta4F20 | 15.264 | 8 | −342.43055 |  | 0.1129 |
| VASP | r2scan+rvv10 | 600 | Ta4F20 | 13.170 | 6 | −342.61876 | 0.038 | 0.0052 |
| VASP | r2scan+rvv10 | 600 | Ta4F20 | 13.170 | 24 | −342.61933 | 0.047 | 0.0048 |
| VASP | r2scan+rvv10 (spin) | 500 | Zr6In2F30 | 12.438 | 6 | −420.26617 |  | 0.0765 |
| VASP | r2scan+rvv10 | 600 | Zr6In2F30 | 12.275 | 4 | −420.28936 | −0.034 | 0.0046 |
| VASP | r2scan+rvv10 | 600 | Zr6In2F30 | 12.275 | 12 | −420.28766 | −0.033 | 0.0045 |
| VASP | r2scan+rvv10 (spin) | 500 | In4F12 | 11.541 | 10 | −167.97081 |  | 0.0857 |
| VASP | r2scan+rvv10 | 600 | In4F12 | 11.228 | 10 | −167.97014 | −0.034 | 0.0046 |
| VASP | r2scan+rvv10 | 600 | In4F12 | 11.228 | 30 | −167.97254 | 0.016 | 0.0064 |
| VASP | r2scan+rvv10 (spin) | 500 | Si8C8 | 10.349 | 7 | −153.65641 |  | 0.0228 |
| VASP | r2scan+rvv10 | 600 | Si8C8 | 10.296 | 5 | −153.57508 | 0.012 | 0.0018 |
| VASP | r2scan+rvv10 | 600 | Si8C8 | 10.296 | 28 | −153.70721 | −0.020 | 0.0181 |
| VASP | r2scan+rvv10 (spin) | 500 | Si1C1 | 10.343 | 16 | −19.20202 |  | 0.0000 |
| VASP | r2scan+rvv10 | 600 | Si1C1 | 10.300 | 10 | −19.17988 | 0.014 | 0.0000 |
| VASP | r2scan+rvv10 | 600 | Si1C1 | 10.300 | 47 | −19.21317 | −0.073 | 0.0000 |
| VASP | r2scan+rvv10 (spin) | 500 | Si16C16 | 10.354 | 7 | −307.31152 |  | 0.0319 |
| VASP | r2scan+rvv10 | 600 | Si16C16 | 10.295 | 5 | −307.14578 | 0.015 | 0.0020 |
| VASP | r2scan+rvv10 | 600 | Si16C16 | 10.295 | 14 | −307.41303 | −0.006 | 0.0165 |
| VASP | r2scan+rvv10 (spin) | 500 | Si1F4 | 17.475 | 8 | −36.79528 |  | 0.0254 |
| VASP | r2scan+rvv10 | 600 | Si1F4 | 14.423 | 7 | −36.85675 | 0.020 | 0.0043 |
| VASP | r2scan+rvv10 | 600 | Si1F4 | 14.460 | 8 | −36.85615 | −0.001 | 0.0003 |
| VASP | r2scan+rvv10 | 600 | Si1F4 | 14.460 | 20 | −36.85609 | −0.088 | 0.0003 |
| VASP | r2scan+rvv10 (spin) | 500 | Zr4F16 | 12.027 | 11 | −224.07133 |  | 0.0439 |
| VASP | r2scan+rvv10 | 600 | Zr4F16 | 11.858 | 6 | −224.08646 | −0.092 | 0.0165 |
| VASP | r2scan+rvv10 | 600 | Zr4F16 | 11.858 | 32 | −224.08628 | −0.094 | 0.0166 |
| VASP | r2scan+rvv10 (spin) | 500 | Si1In2F6 | 16.229 | 21 | −94.93477 |  | 0.1193 |
| VASP | r2scan+rvv10 | 600 | Si1In2F6 | 15.685 | 14 | −94.94577 | 0.088 | 0.0158 |
| VASP | r2scan+rvv10 | 600 | Si1In2F6 | 15.685 | 82 | −94.94386 | 0.134 | 0.0150 |
| VASP | r2scan+rvv10 (spin) | 500 | Ta1In1F6 | 16.075 | 22 | −114.89363 |  | 0.0565 |
| VASP | r2scan+rvv10 | 600 | Ta1In1F6 | 15.480 | 16 | −114.93849 | 0.051 | 0.0090 |
| VASP | r2scan+rvv10 | 600 | Ta1In1F6 | 15.480 | 92 | −114.93788 | 0.032 | 0.0103 |
